# A pull to the peak of the stress for S1: Cr2Se2O7

Its self-consistent runs, the preliminary ones and those for corrections included. Energies and band edges depend on the cutoff and k-points, and different programs and functionals share no zero. A gap that is reported also takes in k-points off these meshes
| Program | Functional | Cutoff (eV) | Cell | Å³/atom | k-points | Energy (eV) | Band edges on its mesh (eV) | Pressure (GPa) | Largest force (eV/Å) |
| --- | --- | --- | --- | --- | --- | --- | --- | --- | --- |
| Our DFT code | r2scan+rvv10 (spin) | 500 | Cr4Se4O14 | 12.513 | 23 | −43388.03705 | 7.9904 10.1788 | −0.750 | 0.6191 |
| Our DFT code | r2scan+rvv10 (spin) | 500 | Cr4Se4O14 | 12.465 | 23 | −43388.09638 | 8.0328 10.2199 | −0.005 | 0.0039 |
| Our DFT code | r2scan+rvv10 (spin) | 500 | Cr4Se4O14 | 12.465 | 74 | −43388.09639 | 8.0472 10.2098 | −0.005 | 0.0039 |
| Our DFT code | r2scan+rvv10 (spin) | 500 | Cr4Se4O14 | 12.519 | 31 | −43388.09134 | 7.9859 10.1781 | −0.250 | 0.0008 |
| Our DFT code | r2scan+rvv10 (spin) | 500 | Cr4Se4O14 | 12.645 | 31 | −43388.07647 | 7.8277 10.0277 | −1.101 | 0.0015 |
| Our DFT code | r2scan+rvv10 (spin) | 500 | Cr4Se4O14 | 12.645 | 31 | −43388.07864 | 7.8306 10.0207 | −1.093 | 0.0026 |
| Our DFT code | r2scan+rvv10 (spin) | 500 | Cr4Se4O14 | 12.519 | 31 | −43388.08516 | 7.9925 10.1924 | −0.270 | 0.0018 |
| Our DFT code | r2scan+rvv10 (spin) | 500 | Cr4Se4O14 | 12.519 | 31 | −43388.08698 | 7.9822 10.1962 | −0.208 | 0.0012 |
| Our DFT code | r2scan+rvv10 (spin) | 500 | Cr4Se4O14 | 12.519 | 31 | −43388.08654 | 7.9929 10.1879 | −0.235 | 0.0018 |
| Our DFT code | r2scan+rvv10 (spin) | 500 | Cr4Se4O14 | 12.508 | 31 | −43388.09221 | 8.0024 10.1966 | −0.172 | 0.0013 |
| Our DFT code | r2scan+rvv10 (spin) | 500 | Cr4Se4O14 | 12.628 | 31 | −43388.02588 | 7.8971 10.0656 | −0.703 | 0.0019 |
| Our DFT code | r2scan+rvv10 (spin) | 500 | Cr4Se4O14 | 12.629 | 31 | −43388.02601 | 7.8952 10.0646 | −0.710 | 0.0011 |
| Our DFT code | r2scan+rvv10 (spin) | 500 | Cr4Se4O14 | 12.770 | 31 | −43387.81457 | 7.7583 9.8959 | −1.488 | 0.0004 |
| Our DFT code | r2scan+rvv10 (spin) | 500 | Cr4Se4O14 | 12.765 | 31 | −43387.81497 | 7.7647 9.9018 | −1.457 | 0.0022 |
| Our DFT code | r2scan+rvv10 (spin) | 500 | Cr4Se4O14 | 12.877 | 31 | −43387.46229 | 7.6424 9.7028 | −2.269 | 0.0093 |
| Our DFT code | r2scan+rvv10 (spin) | 500 | Cr4Se4O14 | 12.874 | 31 | −43387.46256 | 7.6457 9.7048 | −2.236 | 0.0097 |
| Our DFT code | r2scan+rvv10 (spin) | 500 | Cr4Se4O14 | 12.960 | 31 | −43386.96519 | 7.5392 9.4964 | −3.008 | 0.0051 |
| Our DFT code | r2scan+rvv10 (spin) | 500 | Cr4Se4O14 | 12.981 | 31 | −43386.96596 | 7.5173 9.4690 | −3.076 | 0.0045 |
| Our DFT code | r2scan+rvv10 (spin) | 500 | Cr4Se4O14 | 13.066 | 31 | −43386.32836 | 7.4167 9.2151 | −3.860 | 0.0094 |
| Our DFT code | r2scan+rvv10 (spin) | 500 | Cr4Se4O14 | 13.087 | 31 | −43386.32879 | 7.3950 9.1860 | −3.910 | 0.0045 |
| Our DFT code | r2scan+rvv10 (spin) | 500 | Cr4Se4O14 | 13.174 | 31 | −43385.57514 | 7.3043 8.8658 | −4.502 | 0.0079 |
| Our DFT code | r2scan+rvv10 (spin) | 500 | Cr4Se4O14 | 13.194 | 31 | −43385.57874 | 7.2835 8.8215 | −4.521 | 0.0072 |
| Our DFT code | r2scan+rvv10 (spin) | 500 | Cr4Se4O14 | 13.184 | 31 | −43385.57975 | 7.2924 8.8234 | −4.474 | 0.0108 |
| Our DFT code | r2scan+rvv10 (spin) | 500 | Cr4Se4O14 | 13.258 | 31 | −43385.34702 | 7.2628 9.0670 | 0.564 | 0.0061 |
| Our DFT code | r2scan+rvv10 (spin) | 500 | Cr4Se4O14 | 13.189 | 31 | −43385.91899 | 7.3320 9.2179 | 0.856 | 0.0029 |
| Our DFT code | r2scan+rvv10 (spin) | 500 | Cr4Se4O14 | 13.060 | 31 | −43386.39792 | 7.4523 9.3488 | 0.717 | 0.0078 |
| Our DFT code | r2scan+rvv10 (spin) | 500 | Cr4Se4O14 | 12.810 | 31 | −43386.68678 | 7.7236 9.6917 | 1.619 | 0.0048 |
| Our DFT code | r2scan+rvv10 (spin) | 500 | Cr4Se4O14 | 12.766 | 31 | −43386.79190 | 7.7775 9.8496 | 2.363 | 0.0013 |
| Our DFT code | r2scan+rvv10 (spin) | 500 | Cr4Se4O14 | 12.940 | 31 | −43386.81455 | 7.5787 9.6815 | 1.791 | 0.0044 |
| Our DFT code | r2scan+rvv10 (spin) | 500 | Cr4Se4O14 | 13.078 | 31 | −43386.82174 | 7.4304 9.5453 | 1.446 | 0.0088 |
| Our DFT code | r2scan+rvv10 (spin) | 500 | Cr4Se4O14 | 13.187 | 31 | −43386.82489 | 7.3212 9.4427 | 1.295 | 0.0035 |
| Our DFT code | r2scan+rvv10 (spin) | 500 | Cr4Se4O14 | 13.241 | 31 | −43386.82530 | 7.2705 9.3950 | 1.286 | 0.0025 |
| Our DFT code | r2scan+rvv10 (spin) | 500 | Cr4Se4O14 | 13.257 | 31 | −43386.82499 | 7.2566 9.3811 | 1.301 | 0.0142 |
| Our DFT code | r2scan+rvv10 (spin) | 500 | Cr4Se4O14 | 13.139 | 31 | −43385.96345 | 7.3401 9.0135 | −4.258 | 0.0035 |
| Our DFT code | r2scan+rvv10 (spin) | 500 | Cr4Se4O14 | 13.132 | 31 | −43385.96400 | 7.3469 9.0249 | −4.239 | 0.0059 |
| Our DFT code | r2scan+rvv10 (spin) | 500 | Cr4Se4O14 | 13.224 | 31 | −43385.21729 | 7.2443 8.5625 | −3.778 | 0.0054 |
| Our DFT code | r2scan+rvv10 (spin) | 500 | Cr4Se4O14 | 13.117 | 31 | −43385.80387 | 7.4369 9.3696 | 1.842 | 0.0129 |
| Our DFT code | r2scan+rvv10 (spin) | 500 | Cr4Se4O14 | 13.018 | 31 | −43386.21146 | 7.5277 9.4809 | 1.971 | 0.0034 |
| Our DFT code | r2scan+rvv10 (spin) | 500 | Cr4Se4O14 | 12.831 | 31 | −43386.46885 | 7.7209 9.6357 | 2.137 | 0.0052 |
| Our DFT code | r2scan+rvv10 (spin) | 500 | Cr4Se4O14 | 12.772 | 31 | −43386.63241 | 7.7959 9.7984 | 2.762 | 0.0045 |
| Our DFT code | r2scan+rvv10 (spin) | 500 | Cr4Se4O14 | 12.943 | 31 | −43386.68558 | 7.5874 9.6741 | 2.259 | 0.0050 |
| Our DFT code | r2scan+rvv10 (spin) | 500 | Cr4Se4O14 | 13.017 | 31 | −43386.68943 | 7.5068 9.5977 | 2.024 | 0.0075 |
| Our DFT code | r2scan+rvv10 (spin) | 500 | Cr4Se4O14 | 13.159 | 31 | −43386.69255 | 7.3615 9.4674 | 1.757 | 0.0093 |
| Our DFT code | r2scan+rvv10 (spin) | 500 | Cr4Se4O14 | 13.287 | 31 | −43386.69344 | 7.2373 9.3602 | 1.659 | 0.0093 |
| Our DFT code | r2scan+rvv10 (spin) | 500 | Cr4Se4O14 | 13.536 | 31 | −43386.69542 | 7.0053 9.1645 | 1.539 | 0.0031 |
| Our DFT code | r2scan+rvv10 (spin) | 500 | Cr4Se4O14 | 13.931 | 31 | −43386.71989 | 6.6507 8.8645 | 1.158 | 0.0108 |
| Our DFT code | r2scan+rvv10 (spin) | 500 | Cr4Se4O14 | 14.318 | 31 | −43386.76977 | 6.3191 8.5497 | 0.560 | 0.0033 |
| Our DFT code | r2scan+rvv10 (spin) | 500 | Cr4Se4O14 | 14.697 | 31 | −43386.81152 | 6.0077 8.2372 | −0.002 | 0.0083 |
| Our DFT code | r2scan+rvv10 (spin) | 500 | Cr4Se4O14 | 13.159 | 31 | −43385.77295 | 7.3199 8.9279 | −4.382 | 0.0075 |
| Our DFT code | r2scan+rvv10 (spin) | 500 | Cr4Se4O14 | 13.208 | 31 | −43385.39039 | 7.2656 8.7011 | −4.387 | 0.0097 |
| Our DFT code | r2scan+rvv10 (spin) | 500 | Cr4Se4O14 | 13.171 | 31 | −43385.40138 | 7.2994 8.6764 | −3.904 | 0.0044 |
| Our DFT code | r2scan+rvv10 (spin) | 500 | Cr4Se4O14 | 13.051 | 31 | −43385.49720 | 7.4497 8.6638 | −1.183 | 0.0071 |
| Our DFT code | r2scan+rvv10 (spin) | 500 | Cr4Se4O14 | 12.893 | 31 | −43386.12446 | 7.6720 9.6321 | 2.721 | 0.0042 |
| Our DFT code | r2scan+rvv10 (spin) | 500 | Cr4Se4O14 | 12.718 | 31 | −43386.28755 | 7.8612 9.7592 | 3.026 | 0.0076 |
| Our DFT code | r2scan+rvv10 (spin) | 500 | Cr4Se4O14 | 12.858 | 31 | −43386.51084 | 7.7128 9.7027 | 2.967 | 0.0073 |
| Our DFT code | r2scan+rvv10 (spin) | 500 | Cr4Se4O14 | 13.063 | 31 | −43386.59966 | 7.4746 9.5500 | 2.313 | 0.0126 |
| Our DFT code | r2scan+rvv10 (spin) | 500 | Cr4Se4O14 | 13.135 | 31 | −43386.60723 | 7.3956 9.4967 | 2.122 | 0.0063 |
| Our DFT code | r2scan+rvv10 (spin) | 500 | Cr4Se4O14 | 13.184 | 31 | −43386.61008 | 7.3466 9.4582 | 2.089 | 0.0134 |
| Our DFT code | r2scan+rvv10 (spin) | 500 | Cr4Se4O14 | 13.357 | 31 | −43386.61841 | 7.1820 9.3231 | 2.009 | 0.0098 |
| Our DFT code | r2scan+rvv10 (spin) | 500 | Cr4Se4O14 | 13.669 | 31 | −43386.66829 | 6.8868 9.0695 | 1.392 | 0.0077 |
| Our DFT code | r2scan+rvv10 (spin) | 500 | Cr4Se4O14 | 13.963 | 31 | −43386.77128 | 6.6187 8.8252 | 0.459 | 0.0038 |
| Our DFT code | r2scan+rvv10 (spin) | 500 | Cr4Se4O14 | 14.239 | 31 | −43386.86674 | 6.3654 8.5797 | −0.418 | 0.0079 |

Further known sources of error: the choice of spin order or orbital filling.
